# Tests for magnetic moments: TiMn2Se4O2

The nominal charges in TiMn2Se4O2 are Ti +4, Mn +4, Se -2 and O -2.

Our DFT code, spin-polarised r²SCAN+U with U in eV of Mn 3.55, polymorph S2, seeded moments: free atoms (some lines and columns)
Crystal: 18 atoms, lattice volume = 324.024 Å³
Starting moments: Σ|m| = 12.34 μB on 6 of 18 sites
SCF iter   1: F=-66301.056516 eV  dr2=5.00e2  M=9.996 μB ∫|m|=10.506 μB
SCF iter   2: F=-66712.101125 eV  dr2=3.01e1  M=18.170 μB ∫|m|=18.344 μB
SCF iter   9: F=-66735.710816 eV  dr2=3.12e-2  M=20.000 μB ∫|m|=20.099 μB
SCF iter  16: F=-66735.741992 eV  dr2=6.07e-6  M=20.000 μB ∫|m|=20.113 μB
SCF converged after 16 iterations
Magnetization: 20.0000 μB (128.0000 up, 108.0000 down)
Absolute magnetization: 20.1067 μB (∫|ρ↑−ρ↓|, with the PAW one-centre terms)
E sigma→0 (E₀):  -66735.741992 eV

Our DFT code, spin-polarised r²SCAN+U with U in eV of Mn 3.55, polymorph S2, seeded moments: nominal charges (some lines and columns)
Crystal: 18 atoms, lattice volume = 324.024 Å³
Starting moments: Σ|m| = 11.74 μB on 6 of 18 sites
SCF iter   1: dr2=4.88e2  M=9.076 μB ∫|m|=9.970 μB
SCF iter   2: dr2=1.10e2  M=13.344 μB ∫|m|=14.696 μB
SCF iter  11: F=-66735.591563 eV  dr2=8.41e-2  M=20.000 μB ∫|m|=20.173 μB
SCF iter  20: F=-66735.741989 eV  dr2=1.43e-5  M=20.000 μB ∫|m|=20.113 μB
SCF converged after 20 iterations
Magnetization: 20.0000 μB (128.0000 up, 108.0000 down)
Absolute magnetization: 20.1067 μB (∫|ρ↑−ρ↓|, with the PAW one-centre terms)
E sigma→0 (E₀):  -66735.741989 eV

Our DFT code, spin-polarised r²SCAN+U with U in eV of Mn 3.55, polymorph S2, seeded moments: last state (some lines and columns)
Crystal: 18 atoms, lattice volume = 324.024 Å³
Starting moments: Σ|m| = 18.86 μB on 4 of 18 sites
SCF iter   1: dr2=3.74e2  M=12.303 μB ∫|m|=12.666 μB
SCF iter   2: dr2=1.76e1  M=20.000 μB ∫|m|=20.022 μB
SCF iter   8: dr2=4.86e-3  M=20.000 μB ∫|m|=20.115 μB
SCF iter  14: F=-66735.741993 eV  dr2=3.14e-6  M=20.000 μB ∫|m|=20.113 μB
SCF converged after 14 iterations
Magnetization: 20.0000 μB (128.0000 up, 108.0000 down)
Absolute magnetization: 20.1065 μB (∫|ρ↑−ρ↓|, with the PAW one-centre terms)
E sigma→0 (E₀):  -66735.741993 eV

Our DFT code, spin-polarised r²SCAN+U with U in eV of Mn 3.51, polymorph F1 (state F1-1), seeded moments: free atoms (some lines and columns)
Crystal: 18 atoms, lattice volume = 342.406 Å³
Starting moments: Σ|m| = 12.26 μB on 6 of 18 sites
SCF iter   1: F=-66222.088767 eV  dr2=5.86e2  M=9.579 μB ∫|m|=10.133 μB
SCF iter   2: F=-66705.902131 eV  dr2=3.84e1  M=17.574 μB ∫|m|=17.902 μB
SCF iter  10: F=-66736.003682 eV  dr2=2.90e-2  M=20.000 μB ∫|m|=20.085 μB
SCF iter  19: F=-66736.025392 eV  dr2=1.08e-5  M=20.000 μB ∫|m|=20.098 μB
SCF converged after 19 iterations
Magnetization: 20.0000 μB (128.0000 up, 108.0000 down)
Absolute magnetization: 20.0942 μB (∫|ρ↑−ρ↓|, with the PAW one-centre terms)
E sigma→0 (E₀):  -66736.025392 eV

Our DFT code, spin-polarised r²SCAN+U with U in eV of Mn 3.51, polymorph F1 (state F1-1), seeded moments: nominal charges (some lines and columns)
Crystal: 18 atoms, lattice volume = 342.406 Å³
Starting moments: Σ|m| = 11.66 μB on 6 of 18 sites
SCF iter   1: dr2=5.50e2  M=9.292 μB ∫|m|=10.098 μB
SCF iter   2: dr2=1.17e2  M=12.721 μB ∫|m|=14.834 μB
SCF iter  11: F=-66735.699505 eV  dr2=4.07e-1  M=20.000 μB ∫|m|=20.120 μB
SCF iter  20: F=-66736.025395 eV  dr2=7.04e-6  M=20.000 μB ∫|m|=20.098 μB
SCF converged after 20 iterations
Magnetization: 20.0000 μB (128.0000 up, 108.0000 down)
Absolute magnetization: 20.0942 μB (∫|ρ↑−ρ↓|, with the PAW one-centre terms)
E sigma→0 (E₀):  -66736.025395 eV

Our DFT code, spin-polarised r²SCAN+U with U in eV of Mn 3.51, polymorph F1 (state F1-1), seeded moments: last state (some lines and columns)
Crystal: 18 atoms, lattice volume = 342.406 Å³
Starting moments: Σ|m| = 18.88 μB on 4 of 18 sites
SCF iter   1: dr2=4.51e2  M=11.900 μB ∫|m|=12.442 μB
SCF iter   2: dr2=2.27e1  M=20.000 μB ∫|m|=20.019 μB
SCF iter   8: dr2=8.79e-3  M=20.000 μB ∫|m|=20.101 μB
SCF iter  14: F=-66736.025396 eV  dr2=3.94e-6  M=20.000 μB ∫|m|=20.098 μB
SCF converged after 14 iterations
Magnetization: 20.0000 μB (128.0000 up, 108.0000 down)
Absolute magnetization: 20.0942 μB (∫|ρ↑−ρ↓|, with the PAW one-centre terms)
E sigma→0 (E₀):  -66736.025396 eV

Our DFT code, spin-polarised r²SCAN+U with U in eV of Mn 3.51, polymorph F2 (state F2-1), seeded moments: free atoms (some lines and columns)
Crystal: 54 atoms, lattice volume = 991.690 Å³
Starting moments: Σ|m| = 36.94 μB on 18 of 54 sites
SCF iter   1: F=-198753.366018 eV  dr2=1.66e3  M=29.001 μB ∫|m|=31.127 μB
SCF iter   2: F=-200094.538110 eV  dr2=1.36e2  M=48.919 μB ∫|m|=52.180 μB
SCF iter   9: F=-200207.453317 eV  dr2=1.03e-1  M=60.000 μB ∫|m|=60.283 μB
SCF iter  16: F=-200207.566726 eV  dr2=2.32e-5  M=60.000 μB ∫|m|=60.322 μB
SCF converged after 16 iterations
Magnetization: 60.0000 μB (384.0000 up, 324.0000 down)
Absolute magnetization: 60.3054 μB (∫|ρ↑−ρ↓|, with the PAW one-centre terms)
E sigma→0 (E₀):  -200207.566726 eV

Our DFT code, spin-polarised r²SCAN+U with U in eV of Mn 3.51, polymorph F2 (state F2-1), seeded moments: nominal charges (some lines and columns)
Crystal: 54 atoms, lattice volume = 991.690 Å³
Starting moments: Σ|m| = 35.14 μB on 18 of 54 sites
SCF iter   1: dr2=1.58e3  M=27.629 μB ∫|m|=30.195 μB
SCF iter   2: dr2=3.36e2  M=40.258 μB ∫|m|=44.287 μB
SCF iter  10: F=-200206.417085 eV  dr2=1.85e-1  M=60.000 μB ∫|m|=60.424 μB
SCF iter  19: F=-200207.566730 eV  dr2=9.95e-6  M=60.000 μB ∫|m|=60.322 μB
SCF converged after 19 iterations
Magnetization: 60.0000 μB (384.0000 up, 324.0000 down)
Absolute magnetization: 60.3051 μB (∫|ρ↑−ρ↓|, with the PAW one-centre terms)
E sigma→0 (E₀):  -200207.566730 eV

Our DFT code, spin-polarised r²SCAN+U with U in eV of Mn 3.51, polymorph F2 (state F2-1), seeded moments: last state (some lines and columns)
Crystal: 54 atoms, lattice volume = 991.690 Å³
Starting moments: Σ|m| = 56.64 μB on 12 of 54 sites
SCF iter   1: dr2=1.26e3  M=35.250 μB ∫|m|=37.579 μB
SCF iter   2: dr2=5.65e1  M=60.000 μB ∫|m|=60.059 μB
SCF iter   8: dr2=2.22e-2  M=60.000 μB ∫|m|=60.329 μB
SCF iter  14: F=-200207.566729 eV  dr2=1.25e-5  M=60.000 μB ∫|m|=60.322 μB
SCF converged after 14 iterations
Magnetization: 60.0000 μB (384.0000 up, 324.0000 down)
Absolute magnetization: 60.3048 μB (∫|ρ↑−ρ↓|, with the PAW one-centre terms)
E sigma→0 (E₀):  -200207.566729 eV

Our DFT code, spin-polarised r²SCAN+U with U in eV of Mn 4.33, polymorph S10, seeded moments: free atoms (some lines and columns)
Crystal: 36 atoms, lattice volume = 682.832 Å³
Starting moments: Σ|m| = 24.6 μB on 12 of 36 sites
SCF iter   1: F=-132709.288338 eV  dr2=8.69e2  M=15.979 μB ∫|m|=18.095 μB
SCF iter   2: F=-133439.485147 eV  dr2=4.21e1  M=38.000 μB ∫|m|=38.296 μB
SCF iter   8: F=-133470.769150 eV  dr2=1.44e-1  M=38.000 μB ∫|m|=40.299 μB
SCF iter  15: F=-133470.886515 eV  dr2=1.06e-5  M=38.000 μB ∫|m|=40.605 μB
SCF converged after 15 iterations
Magnetization: 38.0000 μB (255.0000 up, 217.0000 down)
Absolute magnetization: 40.5825 μB (∫|ρ↑−ρ↓|, with the PAW one-centre terms)
E sigma→0 (E₀):  -133470.883567 eV

Our DFT code, spin-polarised r²SCAN+U with U in eV of Mn 4.33, polymorph S10, seeded moments: nominal charges (some lines and columns)
Crystal: 36 atoms, lattice volume = 682.832 Å³
Starting moments: Σ|m| = 23.4 μB on 12 of 36 sites
SCF iter   1: dr2=5.46e2  M=22.101 μB ∫|m|=23.433 μB
SCF iter   2: dr2=7.20e1  M=35.974 μB ∫|m|=36.238 μB
SCF iter  11: F=-133470.466946 eV  dr2=3.36e-1  M=38.000 μB ∫|m|=40.108 μB
SCF iter  21: F=-133470.886511 eV  dr2=2.02e-5  M=38.000 μB ∫|m|=40.605 μB
SCF converged after 21 iterations
Magnetization: 38.0000 μB (255.0000 up, 217.0000 down)
Absolute magnetization: 40.5829 μB (∫|ρ↑−ρ↓|, with the PAW one-centre terms)
E sigma→0 (E₀):  -133470.883564 eV

Our DFT code, spin-polarised r²SCAN+U with U in eV of Mn 4.33, polymorph S10, seeded moments: last state (some lines and columns)
Crystal: 36 atoms, lattice volume = 682.832 Å³
Starting moments: Σ|m| = 37.72 μB on 10 of 36 sites
SCF iter   1: dr2=1.74e2  M=36.303 μB ∫|m|=36.910 μB
SCF iter   2: dr2=3.33e1  M=38.358 μB ∫|m|=39.440 μB
SCF iter   8: dr2=4.66e-2  M=38.000 μB ∫|m|=40.537 μB
SCF iter  14: F=-133470.886509 eV  dr2=3.33e-5  M=38.000 μB ∫|m|=40.605 μB
SCF converged after 14 iterations
Magnetization: 38.0000 μB (255.0000 up, 217.0000 down)
Absolute magnetization: 40.5828 μB (∫|ρ↑−ρ↓|, with the PAW one-centre terms)
E sigma→0 (E₀):  -133470.883560 eV

Our DFT code, spin-polarised r²SCAN+U with U in eV of Mn 3.55, polymorph S11, seeded moments: free atoms (some lines and columns)
Crystal: 18 atoms, lattice volume = 348.206 Å³
Starting moments: Σ|m| = 12.29 μB on 6 of 18 sites
SCF iter   1: F=-66323.921166 eV  dr2=4.71e2  M=7.139 μB ∫|m|=7.785 μB
SCF iter   2: F=-66718.455159 eV  dr2=2.30e1  M=19.160 μB ∫|m|=19.214 μB
SCF iter   8: F=-66736.111161 eV  dr2=1.44e-1  M=20.000 μB ∫|m|=20.151 μB
SCF iter  15: F=-66736.202030 eV  dr2=7.89e-6  M=20.000 μB ∫|m|=20.189 μB
SCF converged after 15 iterations
Magnetization: 20.0000 μB (128.0000 up, 108.0000 down)
Absolute magnetization: 20.1864 μB (∫|ρ↑−ρ↓|, with the PAW one-centre terms)
E sigma→0 (E₀):  -66736.202030 eV

Our DFT code, spin-polarised r²SCAN+U with U in eV of Mn 3.55, polymorph S11, seeded moments: nominal charges (some lines and columns)
Crystal: 18 atoms, lattice volume = 348.206 Å³
Starting moments: Σ|m| = 11.69 μB on 6 of 18 sites
SCF iter   1: dr2=3.39e2  M=8.919 μB ∫|m|=9.592 μB
SCF iter   2: dr2=4.38e1  M=15.795 μB ∫|m|=17.046 μB
SCF iter  12: F=-66736.154774 eV  dr2=7.85e-2  M=20.000 μB ∫|m|=20.159 μB
SCF iter  22: F=-66736.202026 eV  dr2=1.35e-5  M=20.000 μB ∫|m|=20.190 μB
SCF converged after 22 iterations
Magnetization: 20.0000 μB (128.0000 up, 108.0000 down)
Absolute magnetization: 20.1867 μB (∫|ρ↑−ρ↓|, with the PAW one-centre terms)
E sigma→0 (E₀):  -66736.202026 eV

Our DFT code, spin-polarised r²SCAN+U with U in eV of Mn 3.55, polymorph S11, seeded moments: last state (some lines and columns)
Crystal: 18 atoms, lattice volume = 348.206 Å³
Starting moments: Σ|m| = 18.92 μB on 4 of 18 sites
SCF iter   1: dr2=1.01e2  M=17.634 μB ∫|m|=17.710 μB
SCF iter   2: dr2=1.31e1  M=20.000 μB ∫|m|=20.031 μB
SCF iter   7: dr2=2.67e-2  M=20.000 μB ∫|m|=20.195 μB
SCF iter  13: F=-66736.202030 eV  dr2=6.96e-6  M=20.000 μB ∫|m|=20.189 μB
SCF converged after 13 iterations
Magnetization: 20.0000 μB (128.0000 up, 108.0000 down)
Absolute magnetization: 20.1863 μB (∫|ρ↑−ρ↓|, with the PAW one-centre terms)
E sigma→0 (E₀):  -66736.202030 eV

Our DFT code, spin-polarised r²SCAN+U with U in eV of Mn 3.56, polymorph S12, seeded moments: free atoms (some lines and columns)
Crystal: 36 atoms, lattice volume = 684.762 Å³
Starting moments: Σ|m| = 24.68 μB on 12 of 36 sites
SCF iter   1: F=-132682.981508 eV  dr2=9.01e2  M=14.431 μB ∫|m|=15.821 μB
SCF iter   2: F=-133438.786525 eV  dr2=4.28e1  M=38.483 μB ∫|m|=38.611 μB
SCF iter   8: F=-133471.679451 eV  dr2=2.65e-1  M=40.000 μB ∫|m|=40.280 μB
SCF iter  15: F=-133471.845045 eV  dr2=1.04e-5  M=40.000 μB ∫|m|=40.342 μB
SCF converged after 15 iterations
Magnetization: 40.0000 μB (256.0000 up, 216.0000 down)
Absolute magnetization: 40.3375 μB (∫|ρ↑−ρ↓|, with the PAW one-centre terms)
E sigma→0 (E₀):  -133471.845045 eV

Our DFT code, spin-polarised r²SCAN+U with U in eV of Mn 3.56, polymorph S12, seeded moments: nominal charges (some lines and columns)
Crystal: 36 atoms, lattice volume = 684.762 Å³
Starting moments: Σ|m| = 23.48 μB on 12 of 36 sites
SCF iter   1: dr2=6.01e2  M=20.701 μB ∫|m|=21.640 μB
SCF iter   2: dr2=5.30e1  M=34.966 μB ∫|m|=35.517 μB
SCF iter  10: F=-133471.227714 eV  dr2=9.39e-2  M=40.000 μB ∫|m|=40.440 μB
SCF iter  18: F=-133471.845030 eV  dr2=3.29e-5  M=40.000 μB ∫|m|=40.342 μB
SCF converged after 18 iterations
Magnetization: 40.0000 μB (256.0000 up, 216.0000 down)
Absolute magnetization: 40.3376 μB (∫|ρ↑−ρ↓|, with the PAW one-centre terms)
E sigma→0 (E₀):  -133471.845030 eV

Our DFT code, spin-polarised r²SCAN+U with U in eV of Mn 3.56, polymorph S12, seeded moments: last state (some lines and columns)
Crystal: 36 atoms, lattice volume = 684.762 Å³
Starting moments: Σ|m| = 37.8 μB on 8 of 36 sites
SCF iter   1: dr2=1.90e2  M=36.231 μB ∫|m|=36.359 μB
SCF iter   2: dr2=2.77e1  M=40.000 μB ∫|m|=40.069 μB
SCF iter   8: dr2=1.11e-2  M=40.000 μB ∫|m|=40.346 μB
SCF iter  14: F=-133471.845046 eV  dr2=7.15e-6  M=40.000 μB ∫|m|=40.342 μB
SCF converged after 14 iterations
Magnetization: 40.0000 μB (256.0000 up, 216.0000 down)
Absolute magnetization: 40.3376 μB (∫|ρ↑−ρ↓|, with the PAW one-centre terms)
E sigma→0 (E₀):  -133471.845046 eV

Our DFT code, spin-polarised r²SCAN+U with U in eV of Mn 3.91, polymorph S15, seeded moments: free atoms (some lines and columns)
Crystal: 18 atoms, lattice volume = 333.623 Å³
Starting moments: Σ|m| = 12.27 μB on 6 of 18 sites
SCF iter   1: F=-66112.519215 eV  dr2=7.01e2  M=6.691 μB ∫|m|=8.152 μB
SCF iter   2: F=-66707.218378 eV  dr2=3.76e1  M=19.000 μB ∫|m|=19.047 μB
SCF iter  10: F=-66735.617156 eV  dr2=1.37e-1  M=19.751 μB ∫|m|=20.163 μB
SCF iter  19: F=-66735.724719 eV  dr2=7.70e-6  M=19.917 μB ∫|m|=20.178 μB
SCF converged after 19 iterations
Magnetization: 19.9169 μB (127.9585 up, 108.0415 down)
Absolute magnetization: 20.1778 μB (∫|ρ↑−ρ↓|, with the PAW one-centre terms)
E sigma→0 (E₀):  -66735.722551 eV

Our DFT code, spin-polarised r²SCAN+U with U in eV of Mn 3.91, polymorph S15, seeded moments: nominal charges (some lines and columns)
Crystal: 18 atoms, lattice volume = 333.623 Å³
Starting moments: Σ|m| = 11.67 μB on 6 of 18 sites
SCF iter   1: dr2=6.04e2  M=7.420 μB ∫|m|=8.632 μB
SCF iter   2: dr2=1.50e2  M=12.858 μB ∫|m|=13.639 μB
SCF iter  12: F=-66735.471641 eV  dr2=4.36e-1  M=19.994 μB ∫|m|=20.174 μB
SCF iter  22: F=-66735.724718 eV  dr2=9.68e-6  M=19.916 μB ∫|m|=20.178 μB
SCF converged after 22 iterations
Magnetization: 19.9158 μB (127.9579 up, 108.0421 down)
Absolute magnetization: 20.1778 μB (∫|ρ↑−ρ↓|, with the PAW one-centre terms)
E sigma→0 (E₀):  -66735.722535 eV

Our DFT code, spin-polarised r²SCAN+U with U in eV of Mn 3.91, polymorph S15, seeded moments: last state (some lines and columns)
Crystal: 18 atoms, lattice volume = 333.623 Å³
Starting moments: Σ|m| = 18.9 μB on 4 of 18 sites
SCF iter   1: dr2=3.33e2  M=14.218 μB ∫|m|=14.726 μB
SCF iter   2: dr2=2.11e1  M=19.999 μB ∫|m|=20.033 μB
SCF iter   8: dr2=1.28e-2  M=19.872 μB ∫|m|=20.167 μB
SCF iter  15: F=-66735.724719 eV  dr2=5.80e-6  M=19.915 μB ∫|m|=20.177 μB
SCF converged after 15 iterations
Magnetization: 19.9148 μB (127.9574 up, 108.0426 down)
Absolute magnetization: 20.1765 μB (∫|ρ↑−ρ↓|, with the PAW one-centre terms)
E sigma→0 (E₀):  -66735.722518 eV

Our DFT code, spin-polarised r²SCAN+U with U in eV of Mn 4.21, polymorph S18, seeded moments: free atoms (some lines and columns)
Crystal: 36 atoms, lattice volume = 681.671 Å³
Starting moments: Σ|m| = 24.62 μB on 12 of 36 sites
SCF iter   1: F=-132732.129657 eV  dr2=8.43e2  M=17.345 μB ∫|m|=18.531 μB
SCF iter   2: F=-133442.010912 eV  dr2=3.94e1  M=38.000 μB ∫|m|=38.348 μB
SCF iter   8: F=-133470.886709 eV  dr2=1.46e-1  M=38.004 μB ∫|m|=40.402 μB
SCF iter  15: F=-133470.996042 eV  dr2=1.44e-5  M=38.041 μB ∫|m|=40.668 μB
SCF converged after 15 iterations
Magnetization: 38.0411 μB (255.0205 up, 216.9795 down)
Absolute magnetization: 40.6475 μB (∫|ρ↑−ρ↓|, with the PAW one-centre terms)
E sigma→0 (E₀):  -133470.994137 eV

Our DFT code, spin-polarised r²SCAN+U with U in eV of Mn 4.21, polymorph S18, seeded moments: nominal charges (some lines and columns)
Crystal: 36 atoms, lattice volume = 681.671 Å³
Starting moments: Σ|m| = 23.42 μB on 12 of 36 sites
SCF iter   1: dr2=5.49e2  M=22.175 μB ∫|m|=23.184 μB
SCF iter   2: dr2=5.17e1  M=36.980 μB ∫|m|=37.139 μB
SCF iter  11: F=-133470.269236 eV  dr2=3.99e-1  M=38.000 μB ∫|m|=40.135 μB
SCF iter  20: F=-133470.996042 eV  dr2=1.56e-5  M=38.042 μB ∫|m|=40.667 μB
SCF converged after 20 iterations
Magnetization: 38.0416 μB (255.0208 up, 216.9792 down)
Absolute magnetization: 40.6460 μB (∫|ρ↑−ρ↓|, with the PAW one-centre terms)
E sigma→0 (E₀):  -133470.994129 eV

Our DFT code, spin-polarised r²SCAN+U with U in eV of Mn 4.21, polymorph S18, seeded moments: last state (some lines and columns)
Crystal: 36 atoms, lattice volume = 681.671 Å³
Starting moments: Σ|m| = 37.72 μB on 10 of 36 sites
SCF iter   1: dr2=1.84e2  M=35.940 μB ∫|m|=36.434 μB
SCF iter   2: dr2=3.40e1  M=38.994 μB ∫|m|=39.406 μB
SCF iter   8: dr2=7.09e-3  M=38.056 μB ∫|m|=40.555 μB
SCF iter  15: F=-133470.996045 eV  dr2=1.36e-6  M=38.041 μB ∫|m|=40.668 μB
SCF converged after 15 iterations
Magnetization: 38.0409 μB (255.0204 up, 216.9796 down)
Absolute magnetization: 40.6471 μB (∫|ρ↑−ρ↓|, with the PAW one-centre terms)
E sigma→0 (E₀):  -133470.994147 eV

Our DFT code, spin-polarised r²SCAN+U with U in eV of Mn 3.21, polymorph S27, seeded moments: free atoms (some lines and columns)
Crystal: 18 atoms, lattice volume = 349.615 Å³
Starting moments: Σ|m| = 12.22 μB on 6 of 18 sites
SCF iter   1: F=-65784.946665 eV  dr2=1.04e3  M=6.454 μB ∫|m|=6.957 μB
SCF iter   2: F=-66692.451605 eV  dr2=4.96e1  M=16.712 μB ∫|m|=18.311 μB
SCF iter   8: F=-66736.109605 eV  dr2=3.93e-2  M=20.000 μB ∫|m|=20.055 μB
SCF iter  14: F=-66736.128230 eV  dr2=6.20e-6  M=20.000 μB ∫|m|=20.059 μB
SCF converged after 14 iterations
Magnetization: 20.0000 μB (128.0000 up, 108.0000 down)
Absolute magnetization: 20.0525 μB (∫|ρ↑−ρ↓|, with the PAW one-centre terms)
E sigma→0 (E₀):  -66736.128230 eV

Our DFT code, spin-polarised r²SCAN+U with U in eV of Mn 3.21, polymorph S27, seeded moments: nominal charges (some lines and columns)
Crystal: 18 atoms, lattice volume = 349.615 Å³
Starting moments: Σ|m| = 11.62 μB on 6 of 18 sites
SCF iter   1: dr2=8.89e2  M=7.366 μB ∫|m|=7.758 μB
SCF iter   2: dr2=2.04e2  M=13.182 μB ∫|m|=13.396 μB
SCF iter  12: F=-66735.914823 eV  dr2=3.23e-1  M=20.000 μB ∫|m|=20.051 μB
SCF iter  23: F=-66736.128229 eV  dr2=7.39e-6  M=20.000 μB ∫|m|=20.059 μB
SCF converged after 23 iterations
Magnetization: 20.0000 μB (128.0000 up, 108.0000 down)
Absolute magnetization: 20.0527 μB (∫|ρ↑−ρ↓|, with the PAW one-centre terms)
E sigma→0 (E₀):  -66736.128229 eV

Our DFT code, spin-polarised r²SCAN+U with U in eV of Mn 3.21, polymorph S27, seeded moments: last state (some lines and columns)
Crystal: 18 atoms, lattice volume = 349.615 Å³
Starting moments: Σ|m| = 19 μB on 4 of 18 sites
SCF iter   1: dr2=5.43e2  M=12.045 μB ∫|m|=12.242 μB
SCF iter   2: dr2=2.47e1  M=18.406 μB ∫|m|=20.433 μB
SCF iter  12: F=-66736.101572 eV  dr2=3.91e-2  M=20.000 μB ∫|m|=20.061 μB
SCF iter  22: F=-66736.128229 eV  dr2=4.91e-6  M=20.000 μB ∫|m|=20.059 μB
SCF converged after 22 iterations
Magnetization: 20.0000 μB (128.0000 up, 108.0000 down)
Absolute magnetization: 20.0527 μB (∫|ρ↑−ρ↓|, with the PAW one-centre terms)
E sigma→0 (E₀):  -66736.128229 eV

Our DFT code, spin-polarised r²SCAN+U with U in eV of Mn 3.5, polymorph S3, seeded moments: free atoms (some lines and columns)
Crystal: 54 atoms, lattice volume = 1008.870 Å³
Starting moments: Σ|m| = 36.86 μB on 18 of 54 sites
SCF iter   1: F=-198693.789375 eV  dr2=1.72e3  M=29.126 μB ∫|m|=30.768 μB
SCF iter   2: F=-200110.947301 eV  dr2=1.20e2  M=50.962 μB ∫|m|=52.782 μB
SCF iter   9: F=-200207.708974 eV  dr2=9.05e-2  M=60.000 μB ∫|m|=60.270 μB
SCF iter  16: F=-200207.815974 eV  dr2=2.34e-5  M=60.000 μB ∫|m|=60.307 μB
SCF converged after 16 iterations
Magnetization: 60.0000 μB (384.0000 up, 324.0000 down)
Absolute magnetization: 60.2923 μB (∫|ρ↑−ρ↓|, with the PAW one-centre terms)
E sigma→0 (E₀):  -200207.815974 eV

Our DFT code, spin-polarised r²SCAN+U with U in eV of Mn 3.5, polymorph S3, seeded moments: nominal charges (some lines and columns)
Crystal: 54 atoms, lattice volume = 1008.870 Å³
Starting moments: Σ|m| = 35.06 μB on 18 of 54 sites
SCF iter   1: dr2=1.63e3  M=27.768 μB ∫|m|=30.290 μB
SCF iter   2: dr2=3.58e2  M=38.980 μB ∫|m|=44.179 μB
SCF iter  11: F=-200206.943478 eV  dr2=1.05e0  M=60.000 μB ∫|m|=60.391 μB
SCF iter  20: F=-200207.815975 eV  dr2=2.83e-5  M=60.000 μB ∫|m|=60.307 μB
SCF converged after 20 iterations
Magnetization: 60.0000 μB (384.0000 up, 324.0000 down)
Absolute magnetization: 60.2921 μB (∫|ρ↑−ρ↓|, with the PAW one-centre terms)
E sigma→0 (E₀):  -200207.815975 eV

Our DFT code, spin-polarised r²SCAN+U with U in eV of Mn 3.5, polymorph S3, seeded moments: last state (some lines and columns)
Crystal: 54 atoms, lattice volume = 1008.870 Å³
Starting moments: Σ|m| = 56.62 μB on 12 of 54 sites
SCF iter   1: dr2=1.32e3  M=35.418 μB ∫|m|=37.275 μB
SCF iter   2: dr2=6.26e1  M=60.000 μB ∫|m|=60.057 μB
SCF iter   8: dr2=2.56e-2  M=60.000 μB ∫|m|=60.315 μB
SCF iter  14: F=-200207.815977 eV  dr2=1.24e-5  M=60.000 μB ∫|m|=60.307 μB
SCF converged after 14 iterations
Magnetization: 60.0000 μB (384.0000 up, 324.0000 down)
Absolute magnetization: 60.2918 μB (∫|ρ↑−ρ↓|, with the PAW one-centre terms)
E sigma→0 (E₀):  -200207.815977 eV

Our DFT code, spin-polarised r²SCAN+U with U in eV of Mn 3.45, polymorph S9, seeded moments: free atoms (some lines and columns)
Crystal: 36 atoms, lattice volume = 683.378 Å³
Starting moments: Σ|m| = 24.6 μB on 12 of 36 sites
SCF iter   1: F=-132504.020510 eV  dr2=1.10e3  M=13.519 μB ∫|m|=14.826 μB
SCF iter   2: F=-133423.782531 eV  dr2=6.01e1  M=37.062 μB ∫|m|=37.568 μB
SCF iter   9: F=-133472.048756 eV  dr2=1.72e-1  M=40.000 μB ∫|m|=40.265 μB
SCF iter  16: F=-133472.178053 eV  dr2=9.72e-6  M=40.000 μB ∫|m|=40.308 μB
SCF converged after 16 iterations
Magnetization: 40.0000 μB (256.0000 up, 216.0000 down)
Absolute magnetization: 40.3042 μB (∫|ρ↑−ρ↓|, with the PAW one-centre terms)
E sigma→0 (E₀):  -133472.178053 eV

Our DFT code, spin-polarised r²SCAN+U with U in eV of Mn 3.45, polymorph S9, seeded moments: nominal charges (some lines and columns)
Crystal: 36 atoms, lattice volume = 683.378 Å³
Starting moments: Σ|m| = 23.4 μB on 12 of 36 sites
SCF iter   1: dr2=8.74e2  M=17.202 μB ∫|m|=18.473 μB
SCF iter   2: dr2=1.63e2  M=30.527 μB ∫|m|=31.556 μB
SCF iter  10: F=-133471.434376 eV  dr2=3.48e-1  M=40.000 μB ∫|m|=40.465 μB
SCF iter  19: F=-133472.178049 eV  dr2=2.95e-5  M=40.000 μB ∫|m|=40.309 μB
SCF converged after 19 iterations
Magnetization: 40.0000 μB (256.0000 up, 216.0000 down)
Absolute magnetization: 40.3048 μB (∫|ρ↑−ρ↓|, with the PAW one-centre terms)
E sigma→0 (E₀):  -133472.178049 eV

Our DFT code, spin-polarised r²SCAN+U with U in eV of Mn 3.45, polymorph S9, seeded moments: last state (some lines and columns)
Crystal: 36 atoms, lattice volume = 683.378 Å³
Starting moments: Σ|m| = 37.86 μB on 8 of 36 sites
SCF iter   1: dr2=3.11e2  M=32.009 μB ∫|m|=32.833 μB
SCF iter   2: dr2=2.54e1  M=40.000 μB ∫|m|=40.053 μB
SCF iter   7: dr2=6.44e-2  M=40.000 μB ∫|m|=40.314 μB
SCF iter  13: F=-133472.178047 eV  dr2=2.80e-5  M=40.000 μB ∫|m|=40.308 μB
SCF converged after 13 iterations
Magnetization: 40.0000 μB (256.0000 up, 216.0000 down)
Absolute magnetization: 40.3038 μB (∫|ρ↑−ρ↓|, with the PAW one-centre terms)
E sigma→0 (E₀):  -133472.178047 eV
